# Ordering by a cluster expansion and Monte Carlo: Ru5W3O20

DFT here is VASP in r²SCAN+rVV10.

## The cells

The lattice of Ru5W3O20 (F3), in its primitive cell (Å, degrees and fractional coordinates), with the shared sites' fillings Ru 0.625, W 0.375
C2/m; a 8.834, b 8.834, c 4.675, α 105.3, β 105.3, γ 110.6
Ru/W 0.712 0.288 0.000
Ru/W 0.862 0.643 0.743
Ru/W 0.288 0.712 0.000
Ru/W 0.643 0.862 0.743
Ru/W 0.000 0.000 0.500
Ru/W 0.500 0.500 0.000
O 0.512 0.712 0.936
O 0.851 0.851 0.033
O 0.635 0.635 0.462
O 0.288 0.488 0.064
O 0.074 0.674 0.038
O 0.563 0.174 0.559
O 0.826 0.437 0.441
O 0.437 0.826 0.441
O 0.977 0.793 0.575
O 0.712 0.512 0.936
O 0.174 0.563 0.559
O 0.674 0.074 0.038
O 0.488 0.288 0.064
O 0.793 0.977 0.575
O 0.365 0.365 0.538
Ru/W 0.357 0.138 0.257
Ru/W 0.138 0.357 0.257
O 0.023 0.207 0.425
O 0.149 0.149 0.967
O 0.326 0.926 0.962
O 0.926 0.326 0.962
O 0.207 0.023 0.425

The last line of VASP's OSZICAR on the fine mesh, in eV for the primitive cell
F3-1, 28 atoms: 1 F= -.44470524E+03 E0= -.44470524E+03  d E =-.388661E-10  mag=     2.0000
F3-4, 56 atoms: 1 F= -.88922439E+03 E0= -.88922439E+03  d E =-.127489E-07  mag=     4.0000
O3, 56 atoms: 1 F= -.88868384E+03 E0= -.88868384E+03  d E =-.274168E-06  mag=     4.0000
O4, 28 atoms: 1 F= -.44426425E+03 E0= -.44426425E+03  d E =-.138850E-04  mag=     4.0011
O5, 28 atoms: 1 F= -.44421112E+03 E0= -.44421110E+03  d E =-.387680E-04  mag=     3.9999
O6, 28 atoms: 1 F= -.44409600E+03 E0= -.44409046E+03  d E =-.110700E-01  mag=     5.9778
O7, 28 atoms: 1 F= -.44407606E+03 E0= -.44406346E+03  d E =-.251952E-01  mag=     5.9976
O8, 28 atoms: 1 F= -.44387371E+03 E0= -.44386014E+03  d E =-.271426E-01  mag=     6.0013
O9, 28 atoms: 1 F= -.44385370E+03 E0= -.44385369E+03  d E =-.105491E-04  mag=     6.0000
O10, 28 atoms: 1 F= -.44343154E+03 E0= -.44341692E+03  d E =-.292465E-01  mag=     1.7791
O11, 28 atoms: 1 F= -.44343013E+03 E0= -.44341063E+03  d E =-.390143E-01  mag=     1.6648
O12, 28 atoms: 1 F= -.44336341E+03 E0= -.44336341E+03  d E =-.418938E-05  mag=     2.0000

Orderings in DFT, in meV per atom from the lowest. Those without an earlier name are named O with their rank
| Ordering | Atoms | Space group | Volume (Å³/atom) | Gap in r²SCAN+rVV10 (eV) | DFT | Predicted with it left out |
| --- | --- | --- | --- | --- | --- | --- |
| F3-1 | 28 | C2 | 10.96 | 0.183 | 0.00 | 5.51 |
| F3-4 | 56 | C2/m | 10.95 | 0.203 | 3.32 | 17.10 |
| O3 | 56 | P1 | 10.91 | 0.175 | 12.98 | 18.41 |
| O4 | 28 | P1 | 10.93 | 0.119 | 15.75 | 18.95 |
| O5 | 28 | Cm | 10.87 | 0.087 | 17.65 | 16.42 |
| O6 | 28 | C2 | 10.89 | 0.000 | 21.96 | 18.28 |
| O7 | 28 | P1 | 10.93 | 0.000 | 22.92 | 11.71 |
| O8 | 28 | P1 | 10.90 | 0.000 | 30.18 | 34.59 |
| O9 | 28 | P1 | 10.93 | 0.032 | 30.41 | 15.72 |
| O10 | 28 | Cm | 10.89 | 0.000 | 46.01 | 40.23 |
| O11 | 28 | C2 | 10.85 | 0.000 | 46.24 | 48.16 |
| O12 | 28 | P1 | 10.87 | 0.061 | 47.92 | 38.38 |

## The lowest new orderings as DFT relaxed them

O3: a 8.843, b 8.888, c 9.373, α 105.0, β 105.4, γ 110.8
W 0.714 0.287 0.011
Ru 0.854 0.645 0.383
Ru 0.299 0.706 0.001
Ru 0.636 0.856 0.377
W 0.983 0.988 0.248
Ru 0.507 0.503 0.001
O 0.503 0.717 0.474
O 0.855 0.851 0.019
O 0.640 0.636 0.235
O 0.287 0.487 0.031
O 0.074 0.678 0.021
O 0.554 0.169 0.272
O 0.819 0.431 0.221
O 0.437 0.823 0.216
O 0.980 0.802 0.289
O 0.710 0.504 0.470
O 0.175 0.561 0.276
O 0.672 0.078 0.014
O 0.489 0.281 0.031
O 0.792 0.983 0.284
O 0.361 0.367 0.265
W 0.351 0.126 0.119
W 0.142 0.364 0.133
O 0.025 0.208 0.207
O 0.148 0.151 0.479
O 0.329 0.933 0.485
O 0.930 0.334 0.489
O 0.204 0.029 0.212
Ru 0.711 0.286 0.496
W 0.874 0.640 0.873
Ru 0.288 0.708 0.512
Ru 0.638 0.848 0.863
Ru 0.989 0.005 0.747
Ru 0.499 0.502 0.503
O 0.514 0.713 0.966
O 0.847 0.855 0.519
O 0.634 0.633 0.732
O 0.281 0.492 0.534
O 0.069 0.676 0.511
O 0.562 0.187 0.782
O 0.828 0.438 0.725
O 0.429 0.832 0.727
O 0.972 0.794 0.787
O 0.725 0.515 0.970
O 0.177 0.563 0.784
O 0.672 0.068 0.513
O 0.487 0.283 0.531
O 0.789 0.976 0.789
O 0.366 0.366 0.770
W 0.354 0.132 0.622
Ru 0.141 0.360 0.633
O 0.017 0.207 0.712
O 0.151 0.152 0.982
O 0.320 0.929 0.978
O 0.927 0.327 0.982
O 0.201 0.027 0.704
Energy 12.98 meV per atom.

O4: a 4.698, b 8.906, c 8.813, α 110.6, β 105.5, γ 105.0
W 0.982 0.712 0.288
W 0.757 0.873 0.650
Ru 0.979 0.293 0.707
W 0.732 0.642 0.863
Ru 0.501 0.012 0.014
Ru 0.997 0.494 0.494
O 0.935 0.513 0.717
O 0.033 0.848 0.848
O 0.467 0.633 0.636
O 0.058 0.283 0.491
O 0.029 0.069 0.670
O 0.562 0.564 0.177
O 0.437 0.814 0.438
O 0.447 0.441 0.823
O 0.582 0.975 0.792
O 0.937 0.717 0.511
O 0.551 0.174 0.567
O 0.035 0.670 0.072
O 0.065 0.490 0.282
O 0.585 0.794 0.978
O 0.536 0.364 0.361
Ru 0.245 0.348 0.138
Ru 0.264 0.149 0.359
O 0.422 0.020 0.208
O 0.961 0.147 0.148
O 0.976 0.323 0.925
O 0.972 0.920 0.326
O 0.422 0.203 0.016
Energy 15.75 meV per atom.

O5: a 4.719, b 8.805, c 8.805, α 109.8, β 105.6, γ 105.6
Ru 0.983 0.711 0.292
Ru 0.260 0.366 0.146
Ru 0.983 0.292 0.711
Ru 0.260 0.146 0.366
W 0.506 0.014 0.014
Ru 0.999 0.495 0.495
O 0.058 0.281 0.491
O 0.963 0.143 0.143
O 0.536 0.366 0.366
O 0.938 0.513 0.718
O 0.970 0.323 0.926
O 0.445 0.825 0.437
O 0.554 0.569 0.174
O 0.554 0.174 0.569
O 0.434 0.205 0.019
O 0.058 0.491 0.281
O 0.445 0.437 0.825
O 0.970 0.926 0.323
O 0.938 0.718 0.513
O 0.434 0.019 0.205
O 0.470 0.634 0.634
W 0.745 0.866 0.639
W 0.745 0.639 0.866
O 0.584 0.792 0.973
O 0.045 0.850 0.850
O 0.035 0.069 0.673
O 0.035 0.673 0.069
O 0.584 0.973 0.792
Energy 17.65 meV per atom.

O6: a 4.690, b 8.856, c 8.855, α 110.7, β 105.3, γ 105.3
Ru 0.999 0.715 0.285
W 0.750 0.868 0.640
Ru 0.999 0.294 0.706
Ru 0.737 0.633 0.851
W 0.499 0.990 0.010
Ru 0.999 0.501 0.499
O 0.938 0.508 0.713
O 0.039 0.850 0.851
O 0.468 0.636 0.633
O 0.060 0.287 0.491
O 0.038 0.069 0.678
O 0.546 0.558 0.168
O 0.451 0.831 0.441
O 0.429 0.434 0.823
O 0.581 0.973 0.798
O 0.936 0.718 0.509
O 0.569 0.177 0.566
O 0.020 0.670 0.069
O 0.062 0.491 0.281
O 0.572 0.793 0.981
O 0.530 0.366 0.364
W 0.247 0.359 0.132
Ru 0.261 0.148 0.367
O 0.426 0.018 0.207
O 0.959 0.148 0.149
O 0.959 0.321 0.930
O 0.978 0.931 0.329
O 0.417 0.202 0.027
Energy 21.96 meV per atom.

O7: a 4.690, b 8.849, c 8.892, α 110.7, β 105.0, γ 105.5
Ru 0.999 0.713 0.300
W 0.751 0.871 0.649
Ru 0.980 0.288 0.696
W 0.749 0.640 0.869
Ru 0.501 0.000 0.010
Ru 0.998 0.499 0.496
O 0.935 0.512 0.713
O 0.032 0.846 0.849
O 0.465 0.635 0.635
O 0.056 0.283 0.486
O 0.041 0.070 0.677
O 0.551 0.562 0.176
O 0.452 0.828 0.446
O 0.436 0.434 0.817
O 0.583 0.976 0.799
O 0.940 0.720 0.515
O 0.555 0.173 0.557
O 0.028 0.671 0.071
O 0.061 0.488 0.280
O 0.581 0.789 0.976
O 0.533 0.365 0.364
W 0.242 0.356 0.126
Ru 0.253 0.141 0.356
O 0.425 0.021 0.207
O 0.967 0.150 0.150
O 0.961 0.323 0.926
O 0.974 0.926 0.327
O 0.421 0.208 0.027
Energy 22.92 meV per atom.

O8: a 4.730, b 8.804, c 8.838, α 110.3, β 105.5, γ 105.5
W 1.000 0.702 0.279
Ru 0.748 0.858 0.640
Ru 0.021 0.295 0.722
Ru 0.734 0.637 0.846
W 0.499 0.996 0.989
Ru 0.999 0.504 0.502
O 0.947 0.508 0.717
O 0.033 0.854 0.855
O 0.466 0.634 0.629
O 0.066 0.283 0.490
O 0.018 0.072 0.673
O 0.564 0.563 0.179
O 0.429 0.818 0.430
O 0.453 0.434 0.824
O 0.568 0.983 0.795
O 0.939 0.720 0.511
O 0.559 0.179 0.567
O 0.029 0.677 0.074
O 0.051 0.486 0.278
O 0.564 0.795 0.975
O 0.526 0.365 0.367
Ru 0.251 0.353 0.143
W 0.263 0.138 0.366
O 0.417 0.028 0.210
O 0.956 0.143 0.150
O 0.981 0.333 0.933
O 0.967 0.928 0.329
O 0.421 0.203 0.023
Energy 30.18 meV per atom.

O9: a 4.664, b 8.898, c 8.900, α 119.6, β 90.6, γ 104.9
W 0.297 0.566 0.271
W 0.892 0.775 0.642
W 0.727 0.427 0.724
Ru 0.114 0.201 0.851
Ru 0.507 0.007 0.009
Ru 0.498 0.003 0.497
O 0.775 0.207 0.716
O 0.814 0.996 0.848
O 0.165 0.997 0.632
O 0.415 0.203 0.488
O 0.634 0.601 0.674
O 0.623 0.611 0.176
O 0.007 0.624 0.442
O 0.384 0.380 0.820
O 0.208 0.823 0.797
O 0.582 0.798 0.511
O 0.995 0.390 0.569
O 0.040 0.398 0.070
O 0.224 0.791 0.283
O 0.407 0.186 0.980
O 0.832 0.003 0.366
Ru 0.891 0.800 0.146
Ru 0.095 0.212 0.356
O 0.789 0.180 0.205
O 0.190 0.004 0.150
O 0.965 0.601 0.924
O 0.362 0.410 0.330
O 0.597 0.816 0.021
Energy 30.41 meV per atom.

O10: a 4.718, b 8.805, c 8.805, α 109.2, β 105.8, γ 105.8
Ru 0.984 0.703 0.298
Ru 0.254 0.349 0.129
Ru 0.984 0.298 0.703
Ru 0.254 0.129 0.349
Ru 0.503 0.010 0.010
W 0.004 0.496 0.496
O 0.064 0.287 0.480
O 0.971 0.140 0.140
O 0.548 0.362 0.362
O 0.930 0.524 0.714
O 0.970 0.332 0.926
O 0.445 0.822 0.441
O 0.558 0.561 0.174
O 0.558 0.174 0.561
O 0.436 0.208 0.017
O 0.064 0.480 0.287
O 0.445 0.441 0.822
O 0.970 0.926 0.332
O 0.930 0.714 0.524
O 0.436 0.017 0.208
O 0.449 0.635 0.635
W 0.753 0.880 0.649
W 0.753 0.649 0.880
O 0.576 0.791 0.977
O 0.029 0.853 0.853
O 0.042 0.077 0.677
O 0.042 0.677 0.077
O 0.576 0.977 0.791
Energy 46.01 meV per atom.

O11: a 4.705, b 8.791, c 8.791, α 109.1, β 105.7, γ 105.7
Ru 0.999 0.710 0.290
W 0.759 0.879 0.649
Ru 0.999 0.303 0.697
Ru 0.739 0.649 0.870
Ru 0.499 0.992 0.007
W 0.999 0.492 0.508
O 0.933 0.525 0.720
O 0.032 0.855 0.854
O 0.448 0.633 0.635
O 0.065 0.279 0.474
O 0.042 0.076 0.674
O 0.545 0.559 0.174
O 0.453 0.826 0.440
O 0.434 0.440 0.824
O 0.577 0.972 0.790
O 0.933 0.707 0.516
O 0.564 0.176 0.560
O 0.033 0.674 0.077
O 0.064 0.483 0.292
O 0.574 0.794 0.984
O 0.549 0.364 0.366
W 0.238 0.351 0.121
Ru 0.259 0.130 0.350
O 0.423 0.016 0.205
O 0.966 0.146 0.145
O 0.956 0.326 0.923
O 0.965 0.922 0.325
O 0.421 0.209 0.027
Energy 46.24 meV per atom.

O12: a 4.732, b 8.787, c 8.773, α 108.9, β 106.2, γ 105.7
Ru 0.995 0.698 0.292
Ru 0.736 0.863 0.640
Ru 0.019 0.294 0.721
Ru 0.745 0.645 0.865
W 0.497 0.000 0.988
W 0.998 0.506 0.497
O 0.943 0.514 0.709
O 0.032 0.859 0.858
O 0.454 0.636 0.636
O 0.070 0.291 0.483
O 0.030 0.075 0.670
O 0.561 0.559 0.173
O 0.430 0.822 0.434
O 0.451 0.435 0.831
O 0.564 0.984 0.792
O 0.930 0.713 0.519
O 0.555 0.177 0.565
O 0.034 0.672 0.072
O 0.066 0.479 0.285
O 0.569 0.795 0.979
O 0.548 0.363 0.366
Ru 0.259 0.356 0.138
W 0.250 0.125 0.358
O 0.423 0.026 0.212
O 0.963 0.143 0.146
O 0.963 0.328 0.927
O 0.959 0.926 0.324
O 0.426 0.202 0.018
Energy 47.92 meV per atom.

## Every temperature

Canonical Monte Carlo (mchammer), cooling 16 boxes of 4×4×12 cells with 1536 shared sites, for about 126 kept sweeps at each temperature. Energies are from the lowest ordering in DFT, and ± is the standard error over the boxes. Vibrations are left out. The random limit has 25.58 meV per atom (its height over that ordering's fitted energy varies by ± 5.58 over refits), and an entropy of 0.1890 k per atom, from which the rest is integrated. Its error grows on cooling, and can take it below zero
| T (K) | Energy (meV/atom) | Heat capacity (k per shared site) | Entropy (k/atom) | Free energy (meV/atom) |
| --- | --- | --- | --- | --- |
| 40000 | 24.56 ± 0.03 | 0.001 ± 0.000 | 0.1889 | −626.46 |
| 16000 | 22.99 ± 0.02 | 0.006 ± 0.000 | 0.1881 | −236.32 |
| 9000 | 21.15 ± 0.03 | 0.016 ± 0.001 | 0.1862 | −123.27 |
| 6000 | 19.27 ± 0.03 | 0.034 ± 0.001 | 0.1832 | −75.45 |
| 4000 | 16.93 ± 0.02 | 0.069 ± 0.002 | 0.1775 | −44.26 |
| 3000 | 14.75 ± 0.02 | 0.107 ± 0.005 | 0.1701 | −29.24 |
| 2400 | 12.65 ± 0.02 | 0.188 ± 0.004 | 0.1610 | −20.65 |
| 2197 | 11.57 ± 0.02 | 0.251 ± 0.007 | 0.1555 | −17.88 |
| 2112 | 11.03 ± 0.02 | 0.272 ± 0.009 | 0.1527 | −16.75 |
| 2000 | 10.12 ± 0.02 | 0.345 ± 0.011 | 0.1475 | −15.30 |
| 1943 | 9.57 ± 0.04 | 0.422 ± 0.023 | 0.1442 | −14.59 |
| 1859 | 8.46 ± 0.06 | 0.624 ± 0.025 | 0.1375 | −13.56 |
| 1774 | 6.72 ± 0.08 | 0.889 ± 0.048 | 0.1264 | −12.60 |
| 1700 | 5.24 ± 0.06 | 0.781 ± 0.025 | 0.1165 | −11.82 |
| 1605 | 3.37 ± 0.04 | 0.620 ± 0.026 | 0.1033 | −10.92 |
| 1521 | 2.17 ± 0.03 | 0.579 ± 0.021 | 0.0944 | −10.20 |
| 1450 | 1.14 ± 0.03 | 0.529 ± 0.023 | 0.0863 | −9.65 |
| 1352 | −0.10 ± 0.03 | 0.492 ± 0.015 | 0.0761 | −8.96 |
| 1200 | −1.79 ± 0.04 | 0.403 ± 0.025 | 0.0607 | −8.06 |
| 1050 | −3.33 ± 0.05 | 0.318 ± 0.030 | 0.0447 | −7.37 |
| 900 | −4.40 ± 0.05 | 0.217 ± 0.026 | 0.0319 | −6.87 |
| 780 | −5.06 ± 0.04 | 0.138 ± 0.020 | 0.0228 | −6.59 |
| 680 | −5.43 ± 0.04 | 0.087 ± 0.012 | 0.0168 | −6.42 |
| 600 | −5.66 ± 0.04 | 0.046 ± 0.006 | 0.0126 | −6.31 |
| 520 | −5.79 ± 0.03 | 0.040 ± 0.015 | 0.0099 | −6.23 |
| 450 | −5.86 ± 0.03 | 0.021 ± 0.004 | 0.0082 | −6.18 |
| 390 | −5.94 ± 0.03 | 0.017 ± 0.004 | 0.0061 | −6.14 |
| 340 | −6.01 ± 0.03 | 0.006 ± 0.003 | 0.0038 | −6.12 |
| 300 | −6.03 ± 0.03 | 0.004 ± 0.002 | 0.0031 | −6.11 |
| 260 | −6.04 ± 0.03 | 0.001 ± 0.001 | 0.0028 | −6.10 |
| 225 | −6.04 ± 0.03 | 0.001 ± 0.000 | 0.0026 | −6.09 |
| 195 | −6.04 ± 0.03 | 0.002 ± 0.001 | 0.0024 | −6.08 |
| 170 | −6.05 ± 0.03 | 0.001 ± 0.001 | 0.0021 | −6.08 |
| 145 | −6.05 ± 0.03 | 0.002 ± 0.001 | 0.0019 | −6.07 |
| 125 | −6.06 ± 0.03 | 0.003 ± 0.002 | 0.0015 | −6.07 |
| 105 | −6.06 ± 0.03 | 0.003 ± 0.002 | 0.0011 | −6.07 |
| 90 | −6.06 ± 0.03 | 0.002 ± 0.002 | 0.0008 | −6.07 |
| 75 | −6.06 ± 0.03 | 0.000 ± 0.000 | 0.0006 | −6.07 |
| 62 | −6.06 ± 0.03 | 0.000 ± 0.000 | 0.0006 | −6.07 |
| 50 | −6.06 ± 0.03 | 0.000 ± 0.000 | 0.0005 | −6.07 |
| 40 | −6.06 ± 0.03 | 0.004 ± 0.004 | 0.0004 | −6.07 |

Order of Ru/W in those boxes. α is the Warren–Cowley parameter of a shell, with its number of neighbours: negative where unlike neighbours are commoner than by chance. The strongest wave's share of the occupations' variance, and the correlation beyond a quarter of the box along each axis (a root mean square), are near 0 without long-range order. Both leave out the order that comes from each element's preference for kinds of site, which the next table has, so they are also 0 in a crystal that is fully ordered in that way
| T (K) | α at 3.13 Å (1) | α at 3.41 Å (1) | α at 3.59 Å (6) | α at 4.46 Å (1.5) | α at 4.71 Å (4) | Strongest wave | Far along a | Far along b | Far along c |
| --- | --- | --- | --- | --- | --- | --- | --- | --- | --- |
| 40000 | 0.019 | −0.010 | 0.005 | 0.001 | −0.003 | 0.022 | 0.03 | 0.03 | 0.03 |
| 16000 | 0.052 | −0.038 | 0.021 | 0.009 | −0.003 | 0.022 | 0.03 | 0.03 | 0.03 |
| 9000 | 0.088 | −0.055 | 0.033 | 0.009 | −0.002 | 0.022 | 0.03 | 0.03 | 0.03 |
| 6000 | 0.126 | −0.085 | 0.050 | 0.018 | 0.001 | 0.022 | 0.03 | 0.03 | 0.03 |
| 4000 | 0.171 | −0.122 | 0.075 | 0.032 | 0.005 | 0.023 | 0.03 | 0.03 | 0.03 |
| 3000 | 0.222 | −0.163 | 0.107 | 0.051 | 0.014 | 0.025 | 0.03 | 0.03 | 0.03 |
| 2400 | 0.280 | −0.208 | 0.145 | 0.076 | 0.027 | 0.030 | 0.04 | 0.04 | 0.03 |
| 2197 | 0.313 | −0.236 | 0.168 | 0.094 | 0.032 | 0.034 | 0.04 | 0.04 | 0.04 |
| 2112 | 0.331 | −0.250 | 0.181 | 0.103 | 0.038 | 0.039 | 0.05 | 0.05 | 0.04 |
| 2000 | 0.361 | −0.276 | 0.203 | 0.121 | 0.047 | 0.048 | 0.06 | 0.06 | 0.05 |
| 1943 | 0.381 | −0.295 | 0.215 | 0.132 | 0.054 | 0.057 | 0.07 | 0.07 | 0.06 |
| 1859 | 0.419 | −0.334 | 0.243 | 0.161 | 0.067 | 0.087 | 0.10 | 0.10 | 0.08 |
| 1774 | 0.481 | −0.412 | 0.287 | 0.216 | 0.089 | 0.173 | 0.19 | 0.19 | 0.16 |
| 1700 | 0.534 | −0.474 | 0.324 | 0.262 | 0.110 | 0.252 | 0.26 | 0.26 | 0.25 |
| 1605 | 0.603 | −0.551 | 0.374 | 0.325 | 0.135 | 0.350 | 0.35 | 0.35 | 0.35 |
| 1521 | 0.650 | −0.595 | 0.406 | 0.359 | 0.152 | 0.402 | 0.40 | 0.40 | 0.40 |
| 1450 | 0.688 | −0.633 | 0.432 | 0.393 | 0.167 | 0.447 | 0.45 | 0.44 | 0.45 |
| 1352 | 0.738 | −0.669 | 0.468 | 0.429 | 0.187 | 0.491 | 0.49 | 0.49 | 0.50 |
| 1200 | 0.807 | −0.717 | 0.519 | 0.475 | 0.215 | 0.550 | 0.55 | 0.55 | 0.57 |
| 1050 | 0.876 | −0.748 | 0.570 | 0.511 | 0.249 | 0.591 | 0.58 | 0.59 | 0.66 |
| 900 | 0.923 | −0.773 | 0.606 | 0.538 | 0.269 | 0.622 | 0.61 | 0.62 | 0.70 |
| 780 | 0.954 | −0.787 | 0.631 | 0.553 | 0.283 | 0.642 | 0.63 | 0.64 | 0.72 |
| 680 | 0.974 | −0.794 | 0.646 | 0.558 | 0.290 | 0.654 | 0.64 | 0.65 | 0.74 |
| 600 | 0.982 | −0.805 | 0.655 | 0.565 | 0.293 | 0.664 | 0.65 | 0.67 | 0.75 |
| 520 | 0.988 | −0.810 | 0.660 | 0.568 | 0.295 | 0.669 | 0.66 | 0.67 | 0.76 |
| 450 | 0.991 | −0.812 | 0.663 | 0.570 | 0.297 | 0.672 | 0.66 | 0.68 | 0.76 |
| 390 | 0.994 | −0.818 | 0.668 | 0.575 | 0.296 | 0.676 | 0.67 | 0.68 | 0.76 |
| 340 | 0.995 | −0.824 | 0.673 | 0.580 | 0.294 | 0.681 | 0.67 | 0.68 | 0.77 |
| 300 | 0.997 | −0.823 | 0.673 | 0.578 | 0.295 | 0.681 | 0.67 | 0.69 | 0.77 |
| 260 | 0.997 | −0.825 | 0.674 | 0.579 | 0.295 | 0.682 | 0.67 | 0.69 | 0.77 |
| 225 | 0.997 | −0.825 | 0.675 | 0.579 | 0.295 | 0.683 | 0.67 | 0.69 | 0.77 |
| 195 | 0.998 | −0.825 | 0.675 | 0.580 | 0.295 | 0.683 | 0.67 | 0.69 | 0.77 |
| 170 | 0.998 | −0.826 | 0.676 | 0.582 | 0.294 | 0.684 | 0.67 | 0.69 | 0.77 |
| 145 | 0.998 | −0.827 | 0.676 | 0.583 | 0.294 | 0.684 | 0.67 | 0.69 | 0.77 |
| 125 | 0.998 | −0.827 | 0.677 | 0.585 | 0.294 | 0.685 | 0.67 | 0.69 | 0.77 |
| 105 | 0.997 | −0.828 | 0.678 | 0.586 | 0.293 | 0.685 | 0.68 | 0.69 | 0.77 |
| 90 | 0.998 | −0.828 | 0.678 | 0.587 | 0.293 | 0.685 | 0.68 | 0.69 | 0.77 |
| 75 | 0.999 | −0.828 | 0.678 | 0.588 | 0.293 | 0.686 | 0.68 | 0.69 | 0.77 |
| 62 | 0.999 | −0.828 | 0.678 | 0.588 | 0.293 | 0.686 | 0.68 | 0.69 | 0.77 |
| 50 | 0.999 | −0.828 | 0.678 | 0.588 | 0.293 | 0.685 | 0.68 | 0.69 | 0.77 |
| 40 | 0.999 | −0.828 | 0.678 | 0.588 | 0.293 | 0.686 | 0.68 | 0.69 | 0.77 |

The three sizes side by side, as 2×4×4 / 4×4×6 / 4×4×12 cells, with about 2667 / 422 / 126 kept sweeps at each temperature. A larger box whose energy stays above a smaller one's may have fallen out of equilibrium, and its entropy is then too high
| T (K) | Energy (meV/atom) | Heat capacity (k per shared site) | Strongest wave of Ru/W |
| --- | --- | --- | --- |
| 40000 | 24.58 / 24.53 / 24.56 | 0.00 / 0.00 / 0.00 | 0.10 / 0.04 / 0.02 |
| 16000 | 23.00 / 22.95 / 22.99 | 0.01 / 0.01 / 0.01 | 0.10 / 0.04 / 0.02 |
| 9000 | 21.20 / 21.15 / 21.15 | 0.02 / 0.02 / 0.02 | 0.10 / 0.04 / 0.02 |
| 6000 | 19.38 / 19.31 / 19.27 | 0.03 / 0.03 / 0.03 | 0.10 / 0.04 / 0.02 |
| 4000 | 16.96 / 16.96 / 16.93 | 0.07 / 0.07 / 0.07 | 0.11 / 0.04 / 0.02 |
| 3000 | 14.79 / 14.80 / 14.75 | 0.11 / 0.12 / 0.11 | 0.11 / 0.05 / 0.03 |
| 2400 | 12.58 / 12.64 / 12.65 | 0.20 / 0.19 / 0.19 | 0.12 / 0.05 / 0.03 |
| 2197 | 11.34 / 11.57 / 11.57 | 0.28 / 0.24 / 0.25 | 0.14 / 0.06 / 0.03 |
| 2112 | 10.68 / 10.98 / 11.03 | 0.34 / 0.30 / 0.27 | 0.15 / 0.06 / 0.04 |
| 2000 | 9.71 / 10.10 / 10.12 | 0.42 / 0.38 / 0.35 | 0.16 / 0.08 / 0.05 |
| 1943 | 9.06 / 9.48 / 9.57 | 0.50 / 0.48 / 0.42 | 0.18 / 0.09 / 0.06 |
| 1859 | 7.92 / 8.34 / 8.46 | 0.60 / 0.63 / 0.62 | 0.21 / 0.12 / 0.09 |
| 1774 | 6.64 / 6.78 / 6.72 | 0.68 / 0.82 / 0.89 | 0.25 / 0.19 / 0.17 |
| 1700 | 5.27 / 5.21 / 5.24 | 0.74 / 0.82 / 0.78 | 0.30 / 0.27 / 0.25 |
| 1605 | 3.67 / 3.35 / 3.37 | 0.75 / 0.69 / 0.62 | 0.36 / 0.36 / 0.35 |
| 1521 | 2.16 / 2.07 / 2.17 | 0.60 / 0.59 / 0.58 | 0.42 / 0.41 / 0.40 |
| 1450 | 1.20 / 1.14 / 1.14 | 0.58 / 0.57 / 0.53 | 0.45 / 0.45 / 0.45 |
| 1352 | −0.18 / −0.07 / −0.10 | 0.48 / 0.50 / 0.49 | 0.50 / 0.49 / 0.49 |
| 1200 | −1.86 / −1.98 / −1.79 | 0.36 / 0.45 / 0.40 | 0.53 / 0.55 / 0.55 |
| 1050 | −2.93 / −3.48 / −3.33 | 0.27 / 0.37 / 0.32 | 0.56 / 0.59 / 0.59 |
| 900 | −3.71 / −4.58 / −4.40 | 0.18 / 0.20 / 0.22 | 0.58 / 0.62 / 0.62 |
| 780 | −4.28 / −5.15 / −5.06 | 0.16 / 0.14 / 0.14 | 0.62 / 0.65 / 0.64 |
| 680 | −4.66 / −5.52 / −5.43 | 0.14 / 0.11 / 0.09 | 0.64 / 0.66 / 0.65 |
| 600 | −4.91 / −5.74 / −5.66 | 0.10 / 0.05 / 0.05 | 0.66 / 0.67 / 0.66 |
| 520 | −5.08 / −5.91 / −5.79 | 0.08 / 0.06 / 0.04 | 0.67 / 0.68 / 0.67 |
| 450 | −5.23 / −6.01 / −5.86 | 0.04 / 0.02 / 0.02 | 0.68 / 0.68 / 0.67 |
| 390 | −5.27 / −6.04 / −5.94 | 0.02 / 0.01 / 0.02 | 0.68 / 0.68 / 0.68 |
| 340 | −5.31 / −6.06 / −6.01 | 0.02 / 0.00 / 0.01 | 0.68 / 0.68 / 0.68 |
| 300 | −5.32 / −6.06 / −6.03 | 0.02 / 0.00 / 0.00 | 0.68 / 0.68 / 0.68 |
| 260 | −5.33 / −6.06 / −6.04 | 0.01 / 0.00 / 0.00 | 0.69 / 0.68 / 0.68 |
| 225 | −5.34 / −6.06 / −6.04 | 0.01 / 0.00 / 0.00 | 0.69 / 0.68 / 0.68 |
| 195 | −5.35 / −6.06 / −6.04 | 0.01 / 0.00 / 0.00 | 0.69 / 0.68 / 0.68 |
| 170 | −5.36 / −6.06 / −6.05 | 0.01 / 0.00 / 0.00 | 0.69 / 0.68 / 0.68 |
| 145 | −5.36 / −6.06 / −6.05 | 0.01 / 0.00 / 0.00 | 0.69 / 0.68 / 0.68 |
| 125 | −5.37 / −6.06 / −6.06 | 0.00 / 0.00 / 0.00 | 0.69 / 0.68 / 0.68 |
| 105 | −5.37 / −6.06 / −6.06 | 0.00 / 0.00 / 0.00 | 0.69 / 0.68 / 0.69 |
| 90 | −5.37 / −6.06 / −6.06 | 0.00 / 0.00 / 0.00 | 0.69 / 0.68 / 0.69 |
| 75 | −5.37 / −6.07 / −6.06 | 0.00 / 0.00 / 0.00 | 0.69 / 0.68 / 0.69 |
| 62 | −5.37 / −6.07 / −6.06 | 0.00 / 0.00 / 0.00 | 0.69 / 0.68 / 0.69 |
| 50 | −5.37 / −6.07 / −6.06 | 0.00 / 0.00 / 0.00 | 0.69 / 0.68 / 0.69 |
| 40 | −5.37 / −6.07 / −6.06 | 0.00 / 0.00 / 0.00 | 0.69 / 0.69 / 0.69 |
